# A shear to the peak of the stress for F1: TiMn2Se4O2

Its self-consistent runs, the preliminary ones and those for corrections included. Energies and band edges depend on the cutoff and k-points, and different programs and functionals share no zero. A gap that is reported also takes in k-points off these meshes
| Program | Functional | Cutoff (eV) | Cell | Å³/atom | k-points | Energy (eV) | Band edges on its mesh (eV) | Pressure (GPa) | Largest force (eV/Å) |
| --- | --- | --- | --- | --- | --- | --- | --- | --- | --- |
| Our DFT code | r2scan+rvv10 (spin) | 500 | Mn4Ti2O4Se8 | 19.023 | 19 | −66722.17269 | 8.9222 9.7908 | −0.725 | 0.1751 |
| Our DFT code | r2scan+rvv10 (spin) | 500 | Mn4Ti2O4Se8 | 18.803 | 31 | −66722.19653 | 9.1986 9.8612 | −0.002 | 0.0048 |
| Our DFT code | r2scan+rvv10 (spin) | 500 | Mn4Ti2O4Se8 | 18.803 | 68 | −66722.19725 | 9.2440 9.8372 | −0.005 | 0.0050 |
| Our DFT code | r2scan+rvv10 (spin) | 500 | Mn4Ti2O4Se8 | 18.803 | 62 | −66722.19727 | 9.2440 9.8720 | −0.005 | 0.0050 |
| Our DFT code | r2scan+rvv10 (spin) | 500 | Mn4Ti2O4Se8 | 18.803 | 50 | −66722.19247 | 9.2262 9.8583 | −0.065 | 0.0025 |
| Our DFT code | r2scan+rvv10 (spin) | 500 | Mn4Ti2O4Se8 | 18.991 | 50 | −66722.18028 | 9.0340 9.7261 | −0.608 | 0.0020 |
| Our DFT code | r2scan+rvv10 (spin) | 500 | Mn4Ti2O4Se8 | 18.991 | 50 | −66722.18205 | 9.0598 9.7189 | −0.601 | 0.0013 |
| Our DFT code | r2scan+rvv10 (spin) | 500 | Mn4Ti2O4Se8 | 18.991 | 50 | −66722.18127 | 9.0701 9.7314 | −0.681 | 0.0014 |
| Our DFT code | r2scan+rvv10 (spin) | 500 | Mn4Ti2O4Se8 | 18.779 | 50 | −66722.19272 | 9.2538 9.8759 | −0.000 | 0.0015 |
| Our DFT code | r2scan+rvv10 (spin) | 500 | Mn4Ti2O4Se8 | 18.706 | 50 | −66722.12812 | 9.2874 9.9241 | 0.023 | 0.0017 |
| Our DFT code | r2scan+rvv10 (spin) | 500 | Mn4Ti2O4Se8 | 18.709 | 50 | −66722.12823 | 9.2898 9.9241 | −0.002 | 0.0020 |
| Our DFT code | r2scan+rvv10 (spin) | 500 | Mn4Ti2O4Se8 | 18.614 | 50 | −66721.93093 | 9.3794 10.0000 | 0.069 | 0.0023 |
| Our DFT code | r2scan+rvv10 (spin) | 500 | Mn4Ti2O4Se8 | 18.629 | 50 | −66721.93127 | 9.3662 9.9914 | −0.004 | 0.0023 |
| Our DFT code | r2scan+rvv10 (spin) | 500 | Mn4Ti2O4Se8 | 18.547 | 50 | −66721.62900 | 9.5018 10.0712 | 0.113 | 0.0019 |
| Our DFT code | r2scan+rvv10 (spin) | 500 | Mn4Ti2O4Se8 | 18.575 | 50 | −66721.63159 | 9.4792 10.0529 | 0.021 | 0.0021 |
| Our DFT code | r2scan+rvv10 (spin) | 500 | Mn4Ti2O4Se8 | 18.584 | 50 | −66721.63218 | 9.4712 10.0457 | −0.003 | 0.0020 |
| Our DFT code | r2scan+rvv10 (spin) | 500 | Mn4Ti2O4Se8 | 18.537 | 50 | −66721.27057 | 9.5716 10.1051 | 0.243 | 0.0024 |
| Our DFT code | r2scan+rvv10 (spin) | 500 | Mn4Ti2O4Se8 | 18.624 | 50 | −66721.27931 | 9.4995 10.0381 | 0.031 | 0.0044 |
| Our DFT code | r2scan+rvv10 (spin) | 500 | Mn4Ti2O4Se8 | 18.638 | 50 | −66721.28055 | 9.4886 10.0273 | −0.009 | 0.0042 |
| Our DFT code | r2scan+rvv10 (spin) | 500 | Mn4Ti2O4Se8 | 18.688 | 50 | −66720.92523 | 9.4897 10.0011 | 0.209 | 0.0053 |
| Our DFT code | r2scan+rvv10 (spin) | 500 | Mn4Ti2O4Se8 | 18.758 | 50 | −66720.93229 | 9.4326 9.9462 | 0.053 | 0.0071 |
| Our DFT code | r2scan+rvv10 (spin) | 500 | Mn4Ti2O4Se8 | 18.777 | 50 | −66720.93275 | 9.4171 9.9328 | −0.014 | 0.0064 |
| Our DFT code | r2scan+rvv10 (spin) | 500 | Mn4Ti2O4Se8 | 18.612 | 50 | −66721.45979 | 9.4808 10.0363 | −0.043 | 0.0101 |
| Our DFT code | r2scan+rvv10 (spin) | 500 | Mn4Ti2O4Se8 | 18.596 | 50 | −66721.45874 | 9.4951 10.0487 | 0.014 | 0.0101 |
| Our DFT code | r2scan+rvv10 (spin) | 500 | Mn4Ti2O4Se8 | 18.707 | 50 | −66721.10395 | 9.4544 9.9797 | −0.012 | 0.0134 |
